# A search for the first reaction for F1-1: Er3Bi8Sb

Its self-consistent runs, the preliminary ones and those for corrections included. Energies and band edges depend on the cutoff and k-points, and different programs and functionals share no zero
| Program | Functional | Cutoff (eV) | Cell | Å³/atom | k-points | Energy (eV) | Pressure (GPa) | Largest force (eV/Å) |
| --- | --- | --- | --- | --- | --- | --- | --- | --- |
| VASP | r2scan+rvv10 (spin, 4f in the core) | 500 | Bi2Er3Sb1 | 29.958 | 7 | −249.05694 |  | 0.0378 |
| VASP | r2scan+rvv10 (4f in the core) | 600 | Bi2Er3Sb1 | 29.609 | 10 | −248.98572 | −0.036 | 0.0053 |
| VASP | r2scan+rvv10 (spin, 4f in the core) | 500 | Bi2Er3Sb1 | 29.609 | 19 | −248.99784 |  | 0.0073 |
| VASP | r2scan+rvv10 (4f in the core) | 500 | Bi2Er3Sb1 | 29.609 | 19 | −248.99785 |  | 0.0073 |
| VASP | r2scan+rvv10 (4f in the core) | 600 | Bi2Er3Sb1 | 29.609 | 31 | −248.99803 | −0.026 | 0.0020 |
| VASP | r2scan+rvv10 (spin, 4f in the core) | 500 | Er1Bi1 | 30.488 | 8 | −93.61970 |  | 0.0000 |
| VASP | r2scan+rvv10 (4f in the core) | 600 | Er1Bi1 | 30.141 | 20 | −93.66383 | −0.021 | 0.0000 |
| VASP | r2scan+rvv10 (spin, 4f in the core) | 500 | Er1Bi1 | 30.141 | 35 | −93.65984 |  | 0.0000 |
| VASP | r2scan+rvv10 (4f in the core) | 500 | Er1Bi1 | 30.141 | 35 | −93.65984 |  | 0.0000 |
| VASP | r2scan+rvv10 (4f in the core) | 600 | Er1Bi1 | 30.141 | 72 | −93.66587 | −0.040 | 0.0000 |
| VASP | r2scan+rvv10 (spin, 4f in the core) | 500 | Er5Sb4Bi1 | 29.444 | 5 | −340.25155 |  | 0.0893 |
| VASP | r2scan+rvv10 (4f in the core) | 600 | Er5Sb4Bi1 | 28.896 | 5 | −340.28909 | 0.014 | 0.0176 |
| VASP | r2scan+rvv10 (spin, 4f in the core) | 500 | Er5Sb4Bi1 | 28.896 | 14 | −340.37995 |  | 0.0302 |
| VASP | r2scan+rvv10 (4f in the core) | 500 | Er5Sb4Bi1 | 28.896 | 14 | −340.37995 |  | 0.0311 |
| VASP | r2scan+rvv10 (4f in the core) | 600 | Er5Sb4Bi1 | 28.896 | 24 | −340.35257 | −0.043 | 0.0106 |
| VASP | r2scan+rvv10 (spin, 4f in the core) | 500 | Bi1Er3Sb2 | 29.564 | 7 | −217.06347 |  | 0.0416 |
| VASP | r2scan+rvv10 (4f in the core) | 600 | Bi1Er3Sb2 | 29.068 | 10 | −216.99474 | 0.002 | 0.0042 |
| VASP | r2scan+rvv10 (spin, 4f in the core) | 500 | Bi1Er3Sb2 | 29.068 | 19 | −217.00798 |  | 0.0073 |
| VASP | r2scan+rvv10 (4f in the core) | 500 | Bi1Er3Sb2 | 29.068 | 19 | −217.00798 |  | 0.0074 |
| VASP | r2scan+rvv10 (4f in the core) | 600 | Bi1Er3Sb2 | 29.068 | 31 | −217.00690 | 0.011 | 0.0025 |
| VASP | r2scan+rvv10 (spin, 4f in the core) | 500 | Sb5Bi1Er6 | 29.317 | 9 | −402.10386 |  | 0.0382 |
| VASP | r2scan+rvv10 (4f in the core) | 600 | Sb5Bi1Er6 | 28.767 | 10 | −402.07844 | 0.006 | 0.0062 |
| VASP | r2scan+rvv10 (spin, 4f in the core) | 500 | Sb5Bi1Er6 | 28.767 | 30 | −402.00353 |  | 0.0051 |
| VASP | r2scan+rvv10 (4f in the core) | 500 | Sb5Bi1Er6 | 28.767 | 30 | −402.00353 |  | 0.0047 |
| VASP | r2scan+rvv10 (4f in the core) | 600 | Sb5Bi1Er6 | 28.767 | 46 | −402.02012 | 0.119 | 0.0071 |
